# More states and competing phases in DFT: KEr3Te3Br18Cl4

DFT here is VASP in r²SCAN+rVV10.

S2, as DFT relaxed it:
P1; a 6.843, b 16.935, c 17.515, α 87.9, β 79.2, γ 78.4
K 0.226 0.522 0.859
K 0.995 0.988 0.358
Er 0.839 0.170 0.835
Er 0.237 0.345 0.334
Er 0.495 0.608 0.563
Er 0.350 0.899 0.066
Er 0.843 0.995 0.995
Er 0.075 0.516 0.492
Te 0.343 0.258 0.734
Te 0.830 0.255 0.235
Te 0.775 0.718 0.757
Te 0.739 0.788 0.258
Te 0.429 0.948 0.513
Te 0.617 0.562 0.015
Br 0.747 0.115 0.229
Br 0.416 0.778 0.813
Br 0.441 0.727 0.315
Br 0.121 0.398 0.726
Br 0.100 0.882 0.203
Br 0.591 0.102 0.762
Br 0.920 0.411 0.262
Br 0.228 0.622 0.701
Br 0.062 0.018 0.847
Br 0.876 0.783 0.383
Br 0.910 0.724 0.881
Br 0.040 0.251 0.100
Br 0.550 0.260 0.599
Br 0.311 0.955 0.658
Br 0.701 0.037 0.525
Br 0.979 0.474 0.027
Br 0.507 0.555 0.160
Br 0.711 0.558 0.833
Br 0.517 0.949 0.332
Br 0.071 0.184 0.684
Br 0.484 0.329 0.184
Br 0.200 0.079 0.487
Br 0.520 0.431 0.989
Br 0.255 0.646 0.000
Br 0.149 0.864 0.498
Br 0.622 0.745 0.590
Br 0.618 0.762 0.090
Br 0.100 0.245 0.891
Br 0.573 0.271 0.391
Br 0.582 0.931 0.924
Br 0.156 0.191 0.307
Br 0.605 0.322 0.806
Br 0.977 0.657 0.214
Br 0.885 0.848 0.711
Br 0.633 0.154 0.983
Br 0.016 0.358 0.482
Cl 0.406 0.466 0.546
Cl 0.118 0.042 0.054
Cl 0.289 0.490 0.350
Cl 0.589 0.978 0.122
Cl 0.809 0.530 0.621
Cl 0.758 0.580 0.432
Cl 0.187 0.654 0.492
Cl 0.086 0.856 0.994
K has 8 Br at 3.19–3.71 Å; Er has 6 Br/Cl at 2.58–2.84 Å; Te has 3 to 6 Br at 2.49–2.96 Å.

The relaxation of S2 on the coarser k-mesh, printed by the script:
step   energy/eV  volume/Å³  force/(eV/Å)  pressure/GPa  cycles
   1  -960.92803   1932.265        0.4676         0.506      13
   2  -960.92784   1971.159        0.4596          0.27      12
   3  -961.06696   1951.595         0.071         0.048      10
   4  -961.07018   1952.979        0.0182         0.014      13

VASP's OSZICAR for S2, on the final 4×2×2 k-mesh:
       N       E                     dE             d eps       ncg     rms          rms(c)
DAV:   1    -0.961141238608E+03   -0.96114E+03   -0.88852E+00 11145   0.968E+00    0.427E+00
DAV:   2    -0.961102702852E+03    0.38536E-01   -0.79623E-01 13350   0.373E+00    0.676E+00
DAV:   3    -0.961119031627E+03   -0.16329E-01   -0.62910E-02 12735   0.840E-01    0.745E+00
DAV:   4    -0.961092434877E+03    0.26597E-01   -0.35923E-02 12270   0.686E-01    0.442E+00
DAV:   5    -0.961094867679E+03   -0.24328E-02   -0.73805E-02 12270   0.541E-01    0.179E+00
DAV:   6    -0.961090392027E+03    0.44757E-02   -0.10662E-02 12450   0.320E-01    0.140E+00
DAV:   7    -0.961088093753E+03    0.22983E-02   -0.59799E-03 11835   0.149E-01    0.915E-01
DAV:   8    -0.961087178242E+03    0.91551E-03   -0.24570E-03 13560   0.111E-01    0.505E-01
DAV:   9    -0.961087038331E+03    0.13991E-03   -0.60597E-04 12420   0.656E-02    0.344E-01
DAV:  10    -0.961087024429E+03    0.13902E-04   -0.77143E-05  8220   0.353E-02
   1 F= -.96108702E+03 E0= -.96108702E+03  d E =-.944794E-20

S642, as DFT relaxed it:
P1; a 6.955, b 16.556, c 17.532, α 88.8, β 82.1, γ 80.1
K 0.606 0.490 0.139
K 0.353 0.037 0.644
Er 0.835 0.845 0.180
Er 0.971 0.652 0.666
Er 0.590 0.385 0.430
Er 0.259 0.100 0.932
Er 0.770 0.011 0.017
Er 0.038 0.481 0.507
Te 0.345 0.749 0.268
Te 0.407 0.749 0.756
Te 0.237 0.300 0.232
Te 0.751 0.213 0.749
Te 0.942 0.044 0.487
Te 0.161 0.449 0.984
Br 0.184 0.890 0.752
Br 0.975 0.236 0.186
Br 0.449 0.255 0.685
Br 0.250 0.607 0.263
Br 0.472 0.907 0.259
Br 0.659 0.591 0.746
Br 0.145 0.946 0.955
Br 0.890 0.005 0.164
Br 0.154 0.491 0.652
Br 0.992 0.233 0.633
Br 0.475 0.291 0.110
Br 0.505 0.768 0.887
Br 0.458 0.731 0.399
Br 0.256 0.120 0.483
Br 0.445 0.540 0.973
Br 0.179 0.449 0.840
Br 0.088 0.458 0.161
Br 0.802 0.051 0.668
Br 0.971 0.817 0.326
Br 0.090 0.678 0.811
Br 0.157 0.914 0.522
Br 0.919 0.582 0.002
Br 0.866 0.364 0.000
Br 0.664 0.954 0.484
Br 0.778 0.232 0.427
Br 0.417 0.239 0.911
Br 0.207 0.779 0.116
Br 0.301 0.712 0.604
Br 0.391 0.077 0.078
Br 0.632 0.010 0.876
Br 0.908 0.464 0.367
Br 0.702 0.424 0.571
Br 0.732 0.808 0.678
Br 0.723 0.688 0.193
Br 0.765 0.353 0.798
Br 0.412 0.170 0.285
Cl 0.137 0.114 0.801
Cl 0.520 0.388 0.289
Cl 0.357 0.530 0.447
Cl 0.016 0.030 0.352
Cl 0.712 0.860 0.047
Cl 0.873 0.635 0.530
Cl 0.262 0.337 0.490
Cl 0.897 0.150 0.999
K has 8 or 9 Br/Cl at 3.14–3.76 Å; Er has 6 Br/Cl at 2.55–2.85 Å; Te has 4 or 6 Br/Cl at 2.35–2.99 Å.

The relaxation of S642 on the coarser k-mesh, printed by the script:
step   energy/eV  volume/Å³  force/(eV/Å)  pressure/GPa  cycles
   1  -960.30214   1957.556        0.4704         0.503      13
   2  -960.29507    1996.96        0.4639         0.275      10
   3  -960.43887   1970.639        0.0737         0.044      10
   4  -960.44001   1971.842        0.0518         0.001      11
   5   -960.4443    1969.52        0.0141         0.022      10

VASP's OSZICAR for S642, on the final 4×2×2 k-mesh:
       N       E                     dE             d eps       ncg     rms          rms(c)
DAV:   1    -0.960501394384E+03   -0.96050E+03   -0.88539E+00 11130   0.972E+00    0.419E+00
DAV:   2    -0.960463216517E+03    0.38178E-01   -0.82943E-01 13200   0.374E+00    0.681E+00
DAV:   3    -0.960480680987E+03   -0.17464E-01   -0.67948E-02 12855   0.879E-01    0.756E+00
DAV:   4    -0.960451241274E+03    0.29440E-01   -0.37316E-02 12480   0.730E-01    0.453E+00
DAV:   5    -0.960453894831E+03   -0.26536E-02   -0.80251E-02 12195   0.570E-01    0.182E+00
DAV:   6    -0.960450073875E+03    0.38210E-02   -0.12665E-02 12525   0.337E-01    0.147E+00
DAV:   7    -0.960447557639E+03    0.25162E-02   -0.56480E-03 12045   0.149E-01    0.101E+00
DAV:   8    -0.960446441178E+03    0.11165E-02   -0.30548E-03 13335   0.116E-01    0.548E-01
DAV:   9    -0.960446293087E+03    0.14809E-03   -0.76080E-04 12630   0.749E-02    0.377E-01
DAV:  10    -0.960446273039E+03    0.20048E-04   -0.21497E-04 11535   0.409E-02    0.277E-01
DAV:  11    -0.960446199599E+03    0.73439E-04   -0.10429E-04  9135   0.383E-02    0.114E-01
DAV:  12    -0.960446194886E+03    0.47133E-05   -0.13176E-04  8940   0.308E-02
   1 F= -.96044619E+03 E0= -.96044619E+03  d E =-.926301E-24

S672, as DFT relaxed it:
P1; a 6.845, b 14.604, c 20.705, α 90.1, β 99.3, γ 90.3
K 0.794 0.480 0.159
K 0.812 0.032 0.662
Er 0.356 0.115 0.152
Er 0.374 0.387 0.662
Er 0.765 0.601 0.407
Er 0.775 0.898 0.907
Er 0.305 0.976 0.990
Er 0.310 0.526 0.495
Te 0.905 0.191 0.251
Te 0.923 0.314 0.762
Te 0.257 0.702 0.235
Te 0.268 0.807 0.739
Te 0.259 0.972 0.535
Te 0.237 0.532 0.037
Br 0.085 0.161 0.793
Br 0.525 0.771 0.183
Br 0.540 0.735 0.691
Br 0.071 0.346 0.280
Br 0.918 0.911 0.791
Br 0.695 0.023 0.204
Br 0.713 0.481 0.712
Br 0.909 0.594 0.292
Br 0.960 0.438 0.448
Br 0.270 0.410 0.788
Br 0.023 0.805 0.631
Br 0.009 0.696 0.127
Br 0.837 0.340 0.875
Br 0.823 0.166 0.364
Br 0.192 0.943 0.414
Br 0.929 0.070 0.523
Br 0.129 0.571 0.919
Br 0.344 0.515 0.189
Br 0.348 0.992 0.687
Br 0.252 0.097 0.278
Br 0.569 0.226 0.712
Br 0.440 0.122 0.534
Br 0.414 0.385 0.025
Br 0.567 0.625 0.036
Br 0.588 0.876 0.542
Br 0.530 0.745 0.361
Br 0.015 0.211 0.119
Br 0.035 0.287 0.630
Br 0.656 0.885 0.030
Br 0.451 0.015 0.876
Br 0.436 0.487 0.377
Br 0.553 0.279 0.201
Br 0.108 0.660 0.770
Br 0.092 0.850 0.261
Br 0.194 0.546 0.617
Br 0.110 0.689 0.464
Cl 0.971 0.052 0.946
Cl 0.202 0.962 0.107
Cl 0.929 0.435 0.033
Cl 0.541 0.769 0.862
Cl 0.642 0.615 0.522
Cl 0.471 0.373 0.546
Cl 0.456 0.134 0.038
Cl 0.110 0.823 0.959
K has 9 Br/Cl at 2.99–3.75 Å; Er has 6 Br/Cl at 2.54–2.85 Å; Te has 3 to 6 Br/Cl at 2.48–2.98 Å.

The relaxation of S672 on the coarser k-mesh, printed by the script:
step   energy/eV  volume/Å³  force/(eV/Å)  pressure/GPa  cycles
   1  -960.25737   2023.478        0.4901         0.505      13
   2   -960.2628   2064.214        0.4886         0.309      11
   3  -960.40413   2048.843        0.0696         0.036      10
   4  -960.40775   2042.758        0.0217         0.033      11

VASP's OSZICAR for S672, on the final 4×2×1 k-mesh:
       N       E                     dE             d eps       ncg     rms          rms(c)
DAV:   1    -0.960507892508E+03   -0.96051E+03   -0.87474E+00  5565   0.970E+00    0.414E+00
DAV:   2    -0.960460249819E+03    0.47643E-01   -0.81711E-01  6705   0.373E+00    0.696E+00
DAV:   3    -0.960477597337E+03   -0.17348E-01   -0.66882E-02  6240   0.862E-01    0.769E+00
DAV:   4    -0.960452045310E+03    0.25552E-01   -0.39729E-02  6345   0.731E-01    0.476E+00
DAV:   5    -0.960456482358E+03   -0.44370E-02   -0.78867E-02  5925   0.552E-01    0.190E+00
DAV:   6    -0.960449132941E+03    0.73494E-02   -0.11335E-02  6225   0.355E-01    0.138E+00
DAV:   7    -0.960446797961E+03    0.23350E-02   -0.87337E-03  5790   0.165E-01    0.923E-01
DAV:   8    -0.960446020152E+03    0.77781E-03   -0.19964E-03  6840   0.109E-01    0.568E-01
DAV:   9    -0.960445761695E+03    0.25846E-03   -0.69331E-04  6435   0.668E-02    0.363E-01
DAV:  10    -0.960445754427E+03    0.72681E-05   -0.11586E-04  4425   0.367E-02
   1 F= -.96044575E+03 E0= -.96044575E+03  d E =-.389022E-29

S676, as DFT relaxed it:
P1; a 10.790, b 11.466, c 17.647, α 98.8, β 93.7, γ 111.3
K 0.059 0.060 0.089
K 0.513 0.514 0.497
Er 0.794 0.284 0.032
Er 0.415 0.162 0.912
Er 0.405 0.109 0.666
Er 0.240 0.749 0.506
Er 0.874 0.654 0.374
Er 0.932 0.645 0.152
Te 0.344 0.052 0.298
Te 0.484 0.713 0.770
Te 0.506 0.625 0.077
Te 0.835 0.467 0.767
Te 0.011 0.266 0.331
Te 0.885 0.884 0.645
Br 0.912 0.147 0.954
Br 0.833 0.744 0.045
Br 0.201 0.979 0.942
Br 0.696 0.629 0.685
Br 0.857 0.205 0.163
Br 0.669 0.245 0.650
Br 0.348 0.337 0.006
Br 0.395 0.564 0.191
Br 0.456 0.199 0.424
Br 0.640 0.807 0.894
Br 0.668 0.369 0.915
Br 0.688 0.437 0.131
Br 0.517 0.037 0.792
Br 0.594 0.860 0.132
Br 0.276 0.731 0.817
Br 0.452 0.899 0.322
Br 0.323 0.642 0.993
Br 0.504 0.149 0.210
Br 0.412 0.489 0.788
Br 0.320 0.615 0.396
Br 0.349 0.279 0.599
Br 0.242 0.255 0.257
Br 0.321 0.620 0.607
Br 0.172 0.849 0.160
Br 0.767 0.789 0.474
Br 0.958 0.961 0.787
Br 0.965 0.668 0.866
Br 0.140 0.288 0.459
Br 0.126 0.875 0.414
Br 0.177 0.875 0.646
Br 0.003 0.096 0.609
Br 0.797 0.250 0.387
Br 0.957 0.339 0.814
Br 0.671 0.920 0.648
Br 0.979 0.525 0.664
Br 0.934 0.030 0.299
Cl 0.301 0.195 0.785
Cl 0.007 0.495 0.056
Cl 0.559 0.099 0.010
Cl 0.653 0.477 0.350
Cl 0.002 0.561 0.273
Cl 0.813 0.744 0.255
Cl 0.441 0.966 0.542
Cl 0.992 0.584 0.483
K has 6 or 8 Br/Cl at 3.14–3.86 Å; Er has 6 Br/Cl at 2.47–2.92 Å; Te has 3 or 4 Br at 2.47–2.93 Å.

The relaxation of S676 on the coarser k-mesh, printed by the script:
step   energy/eV  volume/Å³  force/(eV/Å)  pressure/GPa  cycles
   1   -959.6864   1980.644        0.5077         0.534      15
   2  -959.68334    2020.51        0.5026         0.304      13
   3  -959.81226   1993.548        0.0613         0.061      11
   4    -959.815   1993.568        0.0317         0.005      11

VASP's OSZICAR for S676, on the final 3×2×2 k-mesh:
       N       E                     dE             d eps       ncg     rms          rms(c)
DAV:   1    -0.959854566190E+03   -0.95985E+03   -0.94171E+00  7470   0.965E+00    0.411E+00
DAV:   2    -0.959829632444E+03    0.24934E-01   -0.68507E-01  8970   0.368E+00    0.592E+00
DAV:   3    -0.959841523119E+03   -0.11891E-01   -0.47720E-02  8430   0.757E-01    0.624E+00
DAV:   4    -0.959826404756E+03    0.15118E-01   -0.13073E-02  8520   0.403E-01    0.444E+00
DAV:   5    -0.959822155393E+03    0.42494E-02   -0.74906E-02  7500   0.621E-01    0.226E+00
DAV:   6    -0.959821444934E+03    0.71046E-03   -0.22430E-02  8265   0.396E-01    0.181E+00
DAV:   7    -0.959820343833E+03    0.11011E-02   -0.23552E-03  8250   0.143E-01    0.147E+00
DAV:   8    -0.959819439505E+03    0.90433E-03   -0.25469E-03  8580   0.106E-01    0.687E-01
DAV:   9    -0.959819208027E+03    0.23148E-03   -0.21128E-03  9000   0.101E-01    0.217E-01
DAV:  10    -0.959819196035E+03    0.11992E-04   -0.46152E-04  8220   0.592E-02    0.154E-01
DAV:  11    -0.959819183161E+03    0.12874E-04   -0.57728E-05  4545   0.294E-02
   1 F= -.95981918E+03 E0= -.95981918E+03  d E =-.218513E-22

S725, as DFT relaxed it:
P1; a 11.086, b 11.357, c 17.443, α 95.4, β 93.7, γ 109.9
K 0.007 0.996 0.075
K 0.560 0.550 0.533
Er 0.767 0.262 0.034
Er 0.412 0.168 0.902
Er 0.413 0.136 0.657
Er 0.281 0.784 0.509
Er 0.917 0.646 0.402
Er 0.901 0.601 0.164
Te 0.308 0.068 0.273
Te 0.487 0.738 0.780
Te 0.483 0.615 0.068
Te 0.838 0.496 0.775
Te 0.967 0.211 0.310
Te 0.902 0.921 0.648
Br 0.895 0.140 0.956
Br 0.801 0.703 0.054
Br 0.201 0.991 0.936
Br 0.716 0.679 0.709
Br 0.792 0.137 0.159
Br 0.663 0.297 0.654
Br 0.346 0.338 0.995
Br 0.406 0.536 0.189
Br 0.472 0.267 0.341
Br 0.614 0.798 0.914
Br 0.663 0.368 0.916
Br 0.668 0.399 0.141
Br 0.519 0.049 0.785
Br 0.573 0.841 0.129
Br 0.278 0.746 0.821
Br 0.434 0.935 0.315
Br 0.283 0.637 0.010
Br 0.393 0.085 0.145
Br 0.421 0.508 0.789
Br 0.399 0.673 0.415
Br 0.343 0.293 0.576
Br 0.170 0.232 0.209
Br 0.361 0.660 0.623
Br 0.121 0.808 0.175
Br 0.813 0.801 0.482
Br 0.959 0.009 0.787
Br 0.971 0.680 0.874
Br 0.139 0.267 0.422
Br 0.197 0.905 0.640
Br 0.013 0.513 0.288
Br 0.016 0.122 0.596
Br 0.784 0.177 0.395
Br 0.953 0.351 0.812
Br 0.691 0.954 0.633
Br 0.970 0.562 0.666
Br 0.931 0.981 0.292
Cl 0.307 0.213 0.774
Cl 0.978 0.459 0.068
Cl 0.542 0.081 0.998
Cl 0.735 0.464 0.434
Cl 0.135 0.851 0.412
Cl 0.795 0.683 0.277
Cl 0.459 0.009 0.534
Cl 0.069 0.587 0.501
K has 6 Br/Cl at 3.02–3.61 Å; Er has 6 Br/Cl at 2.48–2.92 Å; Te has 3 or 4 Br at 2.47–2.99 Å.

The relaxation of S725 on the coarser k-mesh, printed by the script:
step   energy/eV  volume/Å³  force/(eV/Å)  pressure/GPa  cycles
   1  -959.61937   2029.327        0.4967         0.516      15
   2  -959.61676   2070.165        0.4947         0.299      11
   3  -959.74571   2045.883        0.0619          0.05      10
   4  -959.74843   2044.354        0.0194         0.017      10

VASP's OSZICAR for S725, on the final 3×2×2 k-mesh:
       N       E                     dE             d eps       ncg     rms          rms(c)
DAV:   1    -0.959786595675E+03   -0.95979E+03   -0.93954E+00  7350   0.957E+00    0.421E+00
DAV:   2    -0.959762899257E+03    0.23696E-01   -0.68919E-01  9045   0.375E+00    0.622E+00
DAV:   3    -0.959776418909E+03   -0.13520E-01   -0.44216E-02  8355   0.748E-01    0.667E+00
DAV:   4    -0.959755051882E+03    0.21367E-01   -0.31316E-02  7935   0.534E-01    0.314E+00
DAV:   5    -0.959754764886E+03    0.28700E-03   -0.55657E-02  7665   0.474E-01    0.190E+00
DAV:   6    -0.959754849550E+03   -0.84664E-04   -0.97499E-03  8355   0.290E-01    0.186E+00
DAV:   7    -0.959754626289E+03    0.22326E-03   -0.48003E-04  8565   0.882E-02    0.179E+00
DAV:   8    -0.959753712002E+03    0.91429E-03   -0.17747E-03  7485   0.904E-02    0.114E+00
DAV:   9    -0.959753808556E+03   -0.96555E-04   -0.94728E-03  7500   0.205E-01    0.999E-01
DAV:  10    -0.959752972714E+03    0.83584E-03   -0.27728E-03  7680   0.145E-01    0.590E-01
DAV:  11    -0.959752858671E+03    0.11404E-03   -0.79116E-04  7905   0.656E-02    0.477E-01
DAV:  12    -0.959752903996E+03   -0.45324E-04   -0.24560E-05  3645   0.290E-02    0.474E-01
DAV:  13    -0.959752642310E+03    0.26169E-03   -0.88538E-04  8655   0.766E-02    0.715E-02
DAV:  14    -0.959752702826E+03   -0.60516E-04   -0.65923E-04  7740   0.549E-02    0.121E-01
DAV:  15    -0.959752701399E+03    0.14262E-05   -0.16854E-05  3675   0.227E-02
   1 F= -.95975270E+03 E0= -.95975270E+03  d E =-.399799E-23

S1022, as DFT relaxed it:
P1; a 10.184, b 11.401, c 11.442, α 110.9, β 107.5, γ 107.5
K 0.889 0.968 0.973
Er 0.207 0.259 0.513
Er 0.694 0.482 0.739
Er 0.947 0.251 0.739
Te 0.412 0.949 0.704
Te 0.720 0.306 0.253
Te 0.466 0.751 0.053
Br 0.141 0.042 0.276
Br 0.101 0.230 0.956
Br 0.593 0.004 0.005
Br 0.044 0.338 0.346
Br 0.704 0.007 0.669
Br 0.693 0.658 0.976
Br 0.289 0.846 0.115
Br 0.179 0.899 0.747
Br 0.443 0.262 0.165
Br 0.445 0.261 0.724
Br 0.182 0.459 0.736
Br 0.717 0.268 0.533
Br 0.401 0.568 0.125
Br 0.830 0.559 0.427
Br 0.265 0.869 0.450
Br 0.701 0.921 0.283
Br 0.411 0.717 0.653
Br 0.767 0.360 0.074
Cl 0.865 0.700 0.756
Cl 0.920 0.462 0.903
Cl 0.014 0.091 0.560
Cl 0.454 0.439 0.531
K has 6 Br/Cl at 3.06–3.68 Å; Er has 6 Br/Cl at 2.48–2.90 Å; Te has 3 Br at 2.49–2.51 Å.

The relaxation of S1022 on the coarser k-mesh, printed by the script:
step   energy/eV  volume/Å³  force/(eV/Å)  pressure/GPa  cycles
   1  -479.71611   1044.205        0.4848         0.514      64
   2  -479.71448   1065.221        0.4835          0.28      13
   3  -479.77847   1052.507        0.0521         0.046      12
   4  -479.77948   1052.851        0.0256         0.009      11

VASP's OSZICAR for S1022, on the final 3×3×3 k-mesh:
DAV:  70    -0.479899213301E+03    0.15643E-02   -0.20152E-04  6144   0.562E-02    0.748E+00
DAV:  71    -0.479897823806E+03    0.13895E-02   -0.38980E-04  6568   0.598E-02    0.742E+00
DAV:  72    -0.479887808424E+03    0.10015E-01   -0.53161E-03  6584   0.269E-01    0.769E+00
DAV:  73    -0.479889311017E+03   -0.15026E-02   -0.27062E-03  6992   0.156E-01    0.769E+00
DAV:  74    -0.479891211289E+03   -0.19003E-02   -0.31267E-04  7224   0.845E-02    0.740E+00
DAV:  75    -0.479846943434E+03    0.44268E-01   -0.20739E-02  5936   0.526E-01    0.725E+00
DAV:  76    -0.479832403515E+03    0.14540E-01   -0.20979E-02  7352   0.451E-01    0.693E+00
DAV:  77    -0.479832103333E+03    0.30018E-03   -0.35787E-03  7608   0.274E-01    0.659E+00
DAV:  78    -0.479817577790E+03    0.14526E-01   -0.12954E-02  6808   0.333E-01    0.649E+00
DAV:  79    -0.479810079805E+03    0.74980E-02   -0.82287E-03  7312   0.301E-01    0.655E+00
DAV:  80    -0.479801820835E+03    0.82590E-02   -0.37750E-03  7112   0.204E-01    0.640E+00
DAV:  81    -0.479800890831E+03    0.93000E-03   -0.39069E-03  7168   0.181E-01    0.634E+00
DAV:  82    -0.479793351277E+03    0.75396E-02   -0.37921E-03  6256   0.220E-01    0.629E+00
DAV:  83    -0.479793621161E+03   -0.26988E-03   -0.98297E-04  7448   0.116E-01    0.624E+00
DAV:  84    -0.479793545609E+03    0.75553E-04   -0.19248E-04  7096   0.610E-02    0.618E+00
DAV:  85    -0.479791789437E+03    0.17562E-02   -0.86543E-03  6240   0.280E-01    0.573E+00
DAV:  86    -0.479793169573E+03   -0.13801E-02   -0.92007E-03  7208   0.262E-01    0.563E+00
DAV:  87    -0.479793211805E+03   -0.42232E-04   -0.42360E-03  6944   0.281E-01    0.511E+00
DAV:  88    -0.479792312348E+03    0.89946E-03   -0.22868E-03  6848   0.131E-01    0.509E+00
DAV:  89    -0.479791102633E+03    0.12097E-02   -0.26856E-04  7328   0.720E-02    0.511E+00
DAV:  90    -0.479789505723E+03    0.15969E-02   -0.83002E-04  6400   0.903E-02    0.517E+00
DAV:  91    -0.479788316848E+03    0.11889E-02   -0.59317E-04  6992   0.768E-02    0.526E+00
DAV:  92    -0.479782320258E+03    0.59966E-02   -0.96743E-03  6816   0.294E-01    0.560E+00
DAV:  93    -0.479781706821E+03    0.61344E-03   -0.33909E-03  6984   0.213E-01    0.561E+00
DAV:  94    -0.479781301342E+03    0.40548E-03   -0.54133E-03  6832   0.221E-01    0.584E+00
DAV:  95    -0.479783207174E+03   -0.19058E-02   -0.54955E-03  7392   0.201E-01    0.610E+00
DAV:  96    -0.479785827206E+03   -0.26200E-02   -0.22466E-03  7504   0.166E-01    0.636E+00
DAV:  97    -0.479789288503E+03   -0.34613E-02   -0.42354E-03  7328   0.165E-01    0.671E+00
DAV:  98    -0.479788499965E+03    0.78854E-03   -0.41926E-04  6888   0.894E-02    0.681E+00
DAV:  99    -0.479787522590E+03    0.97738E-03   -0.24948E-04  6688   0.493E-02    0.674E+00
DAV: 100    -0.479787849435E+03   -0.32685E-03   -0.12874E-04  6552   0.519E-02    0.673E+00
DAV: 101    -0.479787764055E+03    0.85380E-04   -0.61827E-05  5056   0.246E-02    0.672E+00
DAV: 102    -0.479809752974E+03   -0.21989E-01   -0.19070E-01  6600   0.129E+00    0.280E+00
DAV: 103    -0.479810816096E+03   -0.10631E-02   -0.66009E-02  6512   0.773E-01    0.276E+00
DAV: 104    -0.479792344634E+03    0.18471E-01   -0.13748E-02  7336   0.434E-01    0.206E+00
DAV: 105    -0.479784815712E+03    0.75289E-02   -0.97444E-02  6920   0.801E-01    0.141E+00
DAV: 106    -0.479790218603E+03   -0.54029E-02   -0.29382E-02  7336   0.537E-01    0.191E+00
DAV: 107    -0.479792811344E+03   -0.25927E-02   -0.49563E-03  7504   0.271E-01    0.212E+00
DAV: 108    -0.479789775986E+03    0.30354E-02   -0.10919E-03  7056   0.151E-01    0.203E+00
DAV: 109    -0.479789956587E+03   -0.18060E-03   -0.44403E-04  6672   0.738E-02    0.205E+00
DAV: 110    -0.479792407860E+03   -0.24513E-02   -0.10882E-03  7056   0.978E-02    0.209E+00
DAV: 111    -0.479788017679E+03    0.43902E-02   -0.10405E-03  6824   0.125E-01    0.185E+00
DAV: 112    -0.479780676657E+03    0.73410E-02   -0.14741E-02  6384   0.310E-01    0.134E+00
DAV: 113    -0.479780612921E+03    0.63735E-04   -0.52079E-03  7344   0.227E-01    0.106E+00
DAV: 114    -0.479780780954E+03   -0.16803E-03   -0.63522E-04  6984   0.118E-01    0.986E-01
DAV: 115    -0.479780256918E+03    0.52404E-03   -0.22889E-03  6064   0.156E-01    0.683E-01
DAV: 116    -0.479780130756E+03    0.12616E-03   -0.18283E-03  7064   0.137E-01    0.499E-01
DAV: 117    -0.479780760226E+03   -0.62947E-03   -0.13646E-03  7304   0.130E-01    0.556E-01
DAV: 118    -0.479779880411E+03    0.87982E-03   -0.67455E-04  6536   0.111E-01    0.418E-01
DAV: 119    -0.479780095877E+03   -0.21547E-03   -0.37757E-04  6616   0.768E-02    0.417E-01
DAV: 120    -0.479780226325E+03   -0.13045E-03   -0.21807E-04  6680   0.466E-02    0.384E-01
DAV: 121    -0.479780074139E+03    0.15219E-03   -0.34963E-05  3976   0.305E-02    0.332E-01
DAV: 122    -0.479779927135E+03    0.14700E-03   -0.15698E-04  5880   0.396E-02    0.260E-01
DAV: 123    -0.479779872639E+03    0.54496E-04   -0.44750E-05  4336   0.311E-02    0.219E-01
DAV: 124    -0.479779844482E+03    0.28158E-04   -0.16190E-05  2912   0.300E-02    0.201E-01
DAV: 125    -0.479779784279E+03    0.60203E-04   -0.11602E-04  4992   0.360E-02    0.153E-01
DAV: 126    -0.479779754790E+03    0.29489E-04   -0.50693E-05  4184   0.352E-02    0.103E-01
DAV: 127    -0.479779726471E+03    0.28319E-04   -0.11227E-04  5224   0.359E-02    0.608E-02
DAV: 128    -0.479779725707E+03    0.76375E-06   -0.80764E-06  2616   0.252E-02
   1 F= -.47977973E+03 E0= -.47977973E+03  d E =-.471317E-11

S1592, as DFT relaxed it:
P1; a 6.793, b 10.841, c 13.964, α 67.3, β 82.8, γ 84.3
K 0.048 0.113 0.700
Er 0.065 0.524 0.364
Er 0.581 0.821 0.241
Er 0.086 0.955 0.041
Te 0.469 0.459 0.603
Te 0.786 0.912 0.514
Te 0.007 0.530 0.046
Br 0.722 0.551 0.259
Br 0.308 0.683 0.423
Br 0.737 0.840 0.038
Br 0.364 0.053 0.123
Br 0.304 0.448 0.960
Br 0.089 0.847 0.630
Br 0.591 0.997 0.645
Br 0.815 0.326 0.112
Br 0.120 0.482 0.679
Br 0.346 0.321 0.487
Br 0.253 0.853 0.899
Br 0.984 0.191 0.904
Br 0.536 0.247 0.762
Br 0.596 0.620 0.681
Br 0.211 0.380 0.242
Br 0.483 0.991 0.387
Br 0.826 0.627 0.884
Br 0.950 0.120 0.396
Cl 0.861 0.986 0.197
Cl 0.236 0.720 0.184
Cl 0.817 0.711 0.403
Cl 0.848 0.367 0.523
K has 8 Br/Cl at 3.23–3.86 Å; Er has 6 to 8 Br/Cl at 2.60–3.21 Å; Te has 3 to 5 Br at 2.47–2.98 Å.

The relaxation of S1592 on the coarser k-mesh, printed by the script:
step   energy/eV  volume/Å³  force/(eV/Å)  pressure/GPa  cycles
   1  -479.78394    930.387        0.4203         0.636      14
   2  -479.78286     949.11        0.4144         0.386      11
   3  -479.85094    939.009        0.0594         0.044      10
   4  -479.85472     939.46        0.0368         0.002      11

VASP's OSZICAR for S1592, on the final 4×3×2 k-mesh:
       N       E                     dE             d eps       ncg     rms          rms(c)
DAV:   1    -0.479932378685E+03   -0.47993E+03   -0.47770E+00  6416   0.103E+01    0.322E+00
DAV:   2    -0.479886179664E+03    0.46199E-01   -0.46161E-01  7424   0.412E+00    0.505E+00
DAV:   3    -0.479897538176E+03   -0.11359E-01   -0.38113E-02  7104   0.884E-01    0.543E+00
DAV:   4    -0.479876556390E+03    0.20982E-01   -0.26134E-02  7096   0.812E-01    0.282E+00
DAV:   5    -0.479877272673E+03   -0.71628E-03   -0.50264E-02  6856   0.669E-01    0.140E+00
DAV:   6    -0.479875763093E+03    0.15096E-02   -0.84245E-03  6584   0.374E-01    0.112E+00
DAV:   7    -0.479874399150E+03    0.13639E-02   -0.27197E-03  6776   0.171E-01    0.774E-01
DAV:   8    -0.479873814706E+03    0.58444E-03   -0.20329E-03  7064   0.140E-01    0.321E-01
DAV:   9    -0.479873731184E+03    0.83522E-04   -0.10010E-03  7416   0.108E-01    0.102E-01
DAV:  10    -0.479873726844E+03    0.43400E-05   -0.28556E-04  6528   0.620E-02    0.682E-02
DAV:  11    -0.479873722739E+03    0.41046E-05   -0.55577E-05  5440   0.331E-02
   1 F= -.47987372E+03 E0= -.47987372E+03  d E =-.484060E-28

S2265, as DFT relaxed it:
R3; a 18.605, b 18.605, c 10.315, α 90.0, β 90.0, γ 120.0
K 3a 0.000 0.000 0.101
Er 9b 0.923 0.584 0.380
Te 9b 0.824 0.883 0.474
Br 9b 0.787 0.549 0.530
Br 9b 0.463 0.673 0.359
Br 9b 0.059 0.662 0.209
Br 9b 0.120 0.812 0.860
Br 9b 0.562 0.574 0.179
Br 9b 0.547 0.740 0.029
Cl 9b 0.842 0.437 0.306
Cl 3a 0.000 0.000 0.408
K has 7 Br/Cl at 3.13–3.63 Å; Er has 6 Br/Cl at 2.49–2.89 Å; Te has 3 Br at 2.49–2.51 Å.

The relaxation of S2265 on the coarser k-mesh, printed by the script:
step   energy/eV  volume/Å³  force/(eV/Å)  pressure/GPa  cycles
   1  -479.48073   1021.345        0.4417          0.54      15
   2  -479.48115     1041.9        0.4435           0.3      13
   3   -479.5381   1031.626        0.0445         0.037      12
   4  -479.53899   1030.736        0.0136         0.024      12

VASP's OSZICAR for S2265, on the final 3×3×3 k-mesh:
       N       E                     dE             d eps       ncg     rms          rms(c)
DAV:   1    -0.479574287022E+03   -0.47957E+03   -0.48414E+00  2832   0.110E+01    0.356E+00
DAV:   2    -0.479544603779E+03    0.29683E-01   -0.37424E-01  3190   0.336E+00    0.479E+00
DAV:   3    -0.479551795037E+03   -0.71913E-02   -0.26205E-02  2928   0.781E-01    0.492E+00
DAV:   4    -0.479543876013E+03    0.79190E-02   -0.77259E-03  3088   0.401E-01    0.332E+00
DAV:   5    -0.479541215248E+03    0.26608E-02   -0.43033E-02  2752   0.661E-01    0.226E+00
DAV:   6    -0.479540353538E+03    0.86171E-03   -0.14579E-02  3056   0.441E-01    0.156E+00
DAV:   7    -0.479539965809E+03    0.38773E-03   -0.23867E-03  2952   0.172E-01    0.115E+00
DAV:   8    -0.479539774105E+03    0.19170E-03   -0.80295E-04  3168   0.984E-02    0.597E-01
DAV:   9    -0.479539660475E+03    0.11363E-03   -0.11843E-03  3016   0.111E-01    0.147E-01
DAV:  10    -0.479539679067E+03   -0.18592E-04   -0.39222E-04  3064   0.668E-02    0.105E-01
DAV:  11    -0.479539685540E+03   -0.64732E-05   -0.39334E-05  1736   0.327E-02
   1 F= -.47953969E+03 E0= -.47953969E+03  d E =-.675471E-21

K3Er2Br9, as DFT relaxed it:
R-3c; a 13.210, b 13.210, c 18.461, α 90.0, β 90.0, γ 120.0
K 18e 0.343 0.010 0.083
Er 12c 0.333 0.667 0.020
Br 18e 0.494 0.827 0.417
Br 36f 0.681 0.521 0.250
K has 12 Br at 3.62–4.09 Å; Er has 6 Br at 2.67–2.85 Å.

The relaxation of K3Er2Br9 on the coarser k-mesh, printed by the script:
step   energy/eV  volume/Å³  force/(eV/Å)  pressure/GPa  cycles
   1  -476.03796    971.768        0.3262         0.337       9
   2  -476.09377    952.452        0.3244         0.543      12
   3  -476.22374    933.377        0.1303         0.283      13
   4  -476.24205    930.029        0.0091         0.012      13

VASP's OSZICAR for K3Er2Br9, on the final 3×3×3 k-mesh:
       N       E                     dE             d eps       ncg     rms          rms(c)
DAV:   1    -0.476356338054E+03   -0.47636E+03   -0.61533E+00  3024   0.116E+01    0.227E+00
DAV:   2    -0.476256462051E+03    0.99876E-01   -0.41116E-01  3448   0.493E+00    0.160E+00
DAV:   3    -0.476241035828E+03    0.15426E-01   -0.11065E-01  3296   0.126E+00    0.134E+00
DAV:   4    -0.476242461536E+03   -0.14257E-02   -0.93721E-03  3432   0.638E-01    0.878E-01
DAV:   5    -0.476243057409E+03   -0.59587E-03   -0.81765E-03  2960   0.275E-01    0.442E-01
DAV:   6    -0.476242861321E+03    0.19609E-03   -0.12765E-03  3440   0.163E-01    0.968E-02
DAV:   7    -0.476242870312E+03   -0.89912E-05   -0.14552E-04  2584   0.568E-02    0.692E-02
DAV:   8    -0.476242860178E+03    0.10134E-04   -0.87480E-06  1584   0.358E-02    0.270E-02
DAV:   9    -0.476242862266E+03   -0.20872E-05   -0.55217E-05  2176   0.298E-02
   1 F= -.47624286E+03 E0= -.47624286E+03  d E =-.118251E-31

K3ErBr6, as DFT relaxed it:
R-3; a 13.020, b 13.020, c 15.397, α 90.0, β 90.0, γ 120.0
K 18f 0.778 0.052 0.301
Er 3a 0.000 0.000 0.000
Er 3b 0.000 0.000 0.500
Br 18f 0.500 0.649 0.565
Br 18f 0.812 0.846 0.396
K has 6 Br at 3.23–3.31 Å; Er has 6 Br at 2.76–2.77 Å.

The relaxation of K3ErBr6 on the coarser k-mesh, printed by the script:
step   energy/eV  volume/Å³  force/(eV/Å)  pressure/GPa  cycles
   1  -313.93627    803.903        0.0358        -0.874       8
   2  -314.00826    787.931         0.032        -0.654      14
   3  -314.07762    756.622        0.0239        -0.117      23
   4  -314.07954     751.27         0.014         0.043      13
   5  -314.08077    752.142        0.0071         0.042      10
   6  -314.08029    754.488        0.0106        -0.021      14
   7  -314.08077    753.441        0.0044        -0.003      15

VASP's OSZICAR for K3ErBr6, on the final 3×3×3 k-mesh:
       N       E                     dE             d eps       ncg     rms          rms(c)
DAV:   1    -0.314085959818E+03   -0.31409E+03   -0.35805E+00  1904   0.115E+01    0.209E+00
DAV:   2    -0.314085916792E+03    0.43026E-04   -0.23807E-01  2480   0.362E+00    0.148E+00
DAV:   3    -0.314083920085E+03    0.19967E-02   -0.30455E-02  2136   0.744E-01    0.722E-01
DAV:   4    -0.314085201737E+03   -0.12817E-02   -0.34608E-03  2472   0.294E-01    0.336E-01
DAV:   5    -0.314085394500E+03   -0.19276E-03   -0.40278E-04  2088   0.118E-01    0.822E-02
DAV:   6    -0.314085392599E+03    0.19017E-05   -0.53396E-05  1976   0.379E-02
   1 F= -.31408539E+03 E0= -.31408539E+03  d E =-.869649E-24

K3ErCl6, as DFT relaxed it:
P21/c; a 12.917, b 7.666, c 12.318, α 90.0, β 110.4, γ 90.0
K 4e 0.179 0.418 0.892
K 4e 0.185 0.947 0.733
K 4e 0.390 0.545 0.626
Er 2d 0.500 0.000 0.500
Er 2a 0.000 0.500 0.500
Cl 4e 0.344 0.831 0.348
Cl 4e 0.394 0.296 0.423
Cl 4e 0.398 0.972 0.646
Cl 4e 0.168 0.301 0.611
Cl 4e 0.000 0.133 0.804
Cl 4e 0.855 0.233 0.002
K has 7 or 8 Cl at 2.95–3.53 Å; Er has 6 Cl at 2.57–2.65 Å.

The relaxation of K3ErCl6 on the coarser k-mesh, printed by the script:
step   energy/eV  volume/Å³  force/(eV/Å)  pressure/GPa  cycles
   1  -469.73338   1212.071        0.1832        -0.551       8
   2  -469.85904   1187.986        0.1881        -0.257      13
   3  -469.97172   1159.337        0.0957        -0.085      20
   4   -469.9942   1139.517         0.045         0.114      12
   5  -470.00457   1143.618        0.0109         0.041      14

VASP's OSZICAR for K3ErCl6, on the final 3×2×2 k-mesh:
       N       E                     dE             d eps       ncg     rms          rms(c)
DAV:   1    -0.469982922840E+03   -0.46998E+03   -0.71880E+00  5112   0.108E+01    0.398E+00
DAV:   2    -0.470016232769E+03   -0.33310E-01   -0.47610E-01  6464   0.423E+00    0.278E+00
DAV:   3    -0.470018266835E+03   -0.20341E-02   -0.44910E-02  6448   0.119E+00    0.125E+00
DAV:   4    -0.470019746297E+03   -0.14795E-02   -0.74641E-03  6456   0.418E-01    0.240E-01
DAV:   5    -0.470019779868E+03   -0.33571E-04   -0.81644E-04  6408   0.164E-01    0.112E-01
DAV:   6    -0.470019794129E+03   -0.14260E-04   -0.78281E-05  4040   0.602E-02    0.392E-02
DAV:   7    -0.470019803455E+03   -0.93264E-05   -0.43095E-05  3256   0.393E-02
   1 F= -.47001980E+03 E0= -.47001980E+03  d E =-.252842E-19

KBr, as DFT relaxed it:
Fm-3m; a 6.537, b 6.537, c 6.537, α 90.0, β 90.0, γ 90.0
K 4a 0.000 0.000 0.000
Br 4b 0.500 0.000 0.000
K has 6 Br at 3.27 Å.

The relaxation of KBr on the coarser k-mesh, printed by the script:
step  energy/eV  volume/Å³  force/(eV/Å)  pressure/GPa  cycles
   1  -25.18875     72.197             0        -0.514       8
   2  -25.19206     70.763             0        -0.199      10
   3  -25.19262     69.832             0         0.026       9

VASP's OSZICAR for KBr, on the final 6×6×6 k-mesh:
       N       E                     dE             d eps       ncg     rms          rms(c)
DAV:   1    -0.251946465672E+02   -0.25195E+02   -0.36414E-01  1024   0.287E+00    0.641E-01
DAV:   2    -0.251926082478E+02    0.20383E-02   -0.76314E-03  1584   0.383E-01    0.387E-01
DAV:   3    -0.251925947341E+02    0.13514E-04   -0.32552E-03  1536   0.209E-01    0.134E-01
DAV:   4    -0.251925973057E+02   -0.25716E-05   -0.12112E-04  1376   0.534E-02    0.911E-02
DAV:   5    -0.251926520903E+02   -0.54785E-04   -0.68126E-05  1120   0.370E-02    0.193E-02
DAV:   6    -0.251926525581E+02   -0.46785E-06   -0.29734E-06  1584   0.707E-03
   1 F= -.25192653E+02 E0= -.25192653E+02  d E =-.393453E-33
